# Infrared spectrum and reflectivity: Yb4Pb3Se3N12, polymorph S17

The nominal charges in Yb4Pb3Se3N12 are Yb +3, Pb +4, Se +4 and N -3.

Settings, polymorph S17 of Yb4Pb3Se3N12
Our DFT code, 500 eV, 0 K, no spin–orbit coupling; structure and forces: r²SCAN+rVV10 with a Hubbard U of 5.63 eV on Yb; field response: HSE06
U of 5.63 eV on Yb: the same as in the magnetic calculations, where it is calculated by linear response but marked as unsettled
collinear spins, 2.0 μB in the cell: opposed moments (3 Yb up, 1 Yb down); the magnetic calculations found this polymorph's lowest order in another arrangement of its atoms, so it isn't used here
error bars cover: for a frequency the k-mesh, cutoff, step and force noise, and for strengths the field's k-mesh; never the functional's error or temperature
not calculated: line widths, overtones, free carriers

Strongest infrared lines, then the highest, polymorph S17 of Yb4Pb3Se3N12 (63 allowed)
cm⁻¹           symmetry  km/mol per formula unit  share  kinetic energy; motion
382.0          A         4181                     33%    N 95%; stretches Yb–N
300.7          A         2474                     20%    N 94%; stretches Yb–N
320.4          A         1991                     16%    N 96%; stretches Yb–N
46.0 ± 1.3     A         652                      5%     Se 66%, Pb 30%
61.6           A         529                      4%     Se 67%, Pb 26%
2412.4 ± 27.9  A         0.0099                   0%     N 100%; stretches N–N
2411.1         A         0.0006                   0%     N 100%; stretches N–N
2403.4         A         1.75                     0%     N 100%; stretches N–N
whole strength: 12598 ± 35 km/mol per formula unit, unsettled on its k-mesh (the bar is only the change on another k-mesh)
modes within their noise of zero: 42 cm⁻¹ (A)
widest bands in which a diagonal entry of the undamped permittivity is negative (a weak mode's narrow break can end one,
  so the unbroken band may be wider): 382–450 cm⁻¹ along x; 321–396 cm⁻¹ along y; 497–506 cm⁻¹ along z
highest longitudinal mode: 2412 cm⁻¹ (4.1 µm)
